# The sliding calculation for InCl3: In4TeCl16

Its self-consistent runs, the preliminary ones and those for corrections included. Energies and band edges depend on the cutoff and k-points, and different programs and functionals share no zero
| Program | Functional | Cutoff (eV) | Cell | Å³/atom | k-points | Energy (eV) | Pressure (GPa) | Largest force (eV/Å) |
| --- | --- | --- | --- | --- | --- | --- | --- | --- |
| VASP | r2scan+rvv10 | 600 | In2Cl6 | 26.233 | 27 | −90.45172 | 0.116 | 0.0048 |
| VASP | r2scan+rvv10 | 600 | In2Cl6 | 26.943 | 42 | −90.22479 | 0.554 | 0.1989 |
| VASP | r2scan+rvv10 | 600 | In2Cl6 | 26.898 | 27 | −90.44255 | −0.016 | 0.0407 |
| VASP | r2scan+rvv10 | 600 | In2Cl6 | 28.407 | 42 | −90.31165 | 0.072 | 0.0362 |
| VASP | r2scan+rvv10 | 600 | In2Cl6 | 26.410 | 42 | −90.38151 | 0.253 | 0.1267 |
| VASP | r2scan+rvv10 | 600 | In2Cl6 | 27.027 | 42 | −90.39385 | 0.072 | 0.0600 |
| VASP | r2scan+rvv10 | 600 | In2Cl6 | 26.366 | 42 | −90.38881 | 0.231 | 0.1112 |
| VASP | r2scan+rvv10 | 600 | In2Cl6 | 26.925 | 42 | −90.39928 | 0.080 | 0.0533 |
| VASP | r2scan+rvv10 | 600 | In2Cl6 | 26.277 | 42 | −90.41763 | 0.182 | 0.0771 |
| VASP | r2scan+rvv10 | 600 | In2Cl6 | 26.610 | 42 | −90.42113 | 0.090 | 0.0501 |
| VASP | r2scan+rvv10 | 600 | In2Cl6 | 26.765 | 27 | −90.26420 | 0.466 | 0.1801 |
| VASP | r2scan+rvv10 | 600 | In2Cl6 | 28.061 | 27 | −90.32930 | 0.061 | 0.0300 |
| VASP | r2scan+rvv10 | 600 | In2Cl6 | 26.632 | 42 | −90.31991 | 0.385 | 0.2268 |
| VASP | r2scan+rvv10 | 600 | In2Cl6 | 27.648 | 42 | −90.35667 | 0.070 | 0.0740 |
| VASP | r2scan+rvv10 | 600 | In2Cl6 | 26.095 | 42 | −90.44747 | 0.154 | 0.0321 |
| VASP | r2scan+rvv10 | 600 | In2Cl6 | 26.233 | 27 | −90.42209 | 0.172 | 0.0619 |
| VASP | r2scan+rvv10 | 600 | In2Cl6 | 26.539 | 27 | −90.42485 | 0.092 | 0.0378 |
| VASP | r2scan+rvv10 | 600 | In2Cl6 | 26.508 | 42 | −90.41440 | 0.150 | 0.0437 |
| VASP | r2scan+rvv10 | 600 | In2Cl6 | 26.721 | 42 | −90.41563 | 0.098 | 0.0337 |
| VASP | r2scan+rvv10 | 600 | In2Cl6 | 28.714 | 27 | −90.30147 | 0.053 | 0.0227 |
